# A pull to the peak of the stress for F2-1: MgHg2B12O21

Its self-consistent runs, the preliminary ones and those for corrections included. Energies and band edges depend on the cutoff and k-points, and different programs and functionals share no zero. A gap that is reported also takes in k-points off these meshes
| Program | Functional | Cutoff (eV) | Cell | Å³/atom | k-points | Energy (eV) | Band edges on its mesh (eV) | Pressure (GPa) | Largest force (eV/Å) |
| --- | --- | --- | --- | --- | --- | --- | --- | --- | --- |
| Our DFT code | r2scan+rvv10 | 500 | Mg1Hg2B12O21 | 9.353 | 6 | −43416.04416 | 5.4319 8.6093 | −0.004 | 0.0080 |
| Our DFT code | r2scan+rvv10 | 500 | Mg1Hg2B12O21 | 9.353 | 19 | −43416.04424 | 5.4319 8.6093 | −0.004 | 0.0080 |
| Our DFT code | r2scan+rvv10 | 500 | Mg1Hg2B12O21 | 9.394 | 17 | −43416.01654 | 5.3868 8.5666 | −0.696 | 0.0010 |
| Our DFT code | r2scan+rvv10 | 500 | Mg1Hg2B12O21 | 9.488 | 17 | −43415.99535 | 5.2678 8.4373 | −1.935 | 0.0005 |
| Our DFT code | r2scan+rvv10 | 500 | Mg1Hg2B12O21 | 9.488 | 17 | −43416.00284 | 5.2485 8.3969 | −1.632 | 0.0019 |
| Our DFT code | r2scan+rvv10 | 500 | Mg1Hg2B12O21 | 9.393 | 17 | −43416.00630 | 5.3993 8.5892 | −0.833 | 0.0012 |
| Our DFT code | r2scan+rvv10 | 500 | Mg1Hg2B12O21 | 9.408 | 17 | −43416.01689 | 5.3665 8.5430 | −0.862 | 0.0018 |
| Our DFT code | r2scan+rvv10 | 500 | Mg1Hg2B12O21 | 9.570 | 17 | −43415.62429 | 5.1763 8.3744 | −3.221 | 0.0015 |
| Our DFT code | r2scan+rvv10 | 500 | Mg1Hg2B12O21 | 9.578 | 17 | −43415.62487 | 5.1643 8.3618 | −3.273 | 0.0008 |
| Our DFT code | r2scan+rvv10 | 500 | Mg1Hg2B12O21 | 9.796 | 17 | −43414.88980 | 4.9543 8.2686 | −0.995 | 0.0091 |
| Our DFT code | r2scan+rvv10 | 500 | Mg1Hg2B12O21 | 9.896 | 17 | −43414.99769 | 4.8205 8.2627 | −1.071 | 0.0057 |
| Our DFT code | r2scan+rvv10 | 500 | Mg1Hg2B12O21 | 9.949 | 17 | −43415.01249 | 4.7560 8.1626 | −1.633 | 0.0083 |
| Our DFT code | r2scan+rvv10 | 500 | Mg1Hg2B12O21 | 9.956 | 17 | −43415.01299 | 4.7486 8.1525 | −1.644 | 0.0029 |
| Our DFT code | r2scan+rvv10 | 500 | Mg1Hg2B12O21 | 9.494 | 17 | −43415.87723 | 5.2640 8.4483 | −2.109 | 0.0004 |
| Our DFT code | r2scan+rvv10 | 500 | Mg1Hg2B12O21 | 9.689 | 17 | −43415.12880 | 5.0357 8.2687 | −4.630 | 0.0064 |
| Our DFT code | r2scan+rvv10 | 500 | Mg1Hg2B12O21 | 9.698 | 17 | −43415.12931 | 5.0244 8.2596 | −4.665 | 0.0084 |
| Our DFT code | r2scan+rvv10 | 500 | Mg1Hg2B12O21 | 9.638 | 17 | −43415.39835 | 5.0935 8.3055 | −4.011 | 0.0023 |
| Our DFT code | r2scan+rvv10 | 500 | Mg1Hg2B12O21 | 9.757 | 17 | −43414.82306 | 4.9550 8.2202 | −5.208 | 0.0081 |
